# The sliding calculation for S1: Li5H2NO2

Its self-consistent runs
| Program | Functional | Cutoff (eV) | Cell | Å³/atom | k-points | Energy (eV) | Pressure (GPa) | Largest force (eV/Å) |
| --- | --- | --- | --- | --- | --- | --- | --- | --- |
| VASP | r2scan+rvv10 | 600 | Li20O8N4H8 | 7.821 | 26 | −247.26711 | −0.169 | 0.0422 |
| VASP | r2scan+rvv10 | 600 | Li20O8N4H8 | 7.832 | 26 | −247.23395 | −0.155 | 0.0911 |
| VASP | r2scan+rvv10 | 600 | Li20O8N4H8 | 7.902 | 26 | −247.26208 | −0.247 | 0.0570 |
| VASP | r2scan+rvv10 | 600 | Li20O8N4H8 | 7.860 | 26 | −247.23788 | −0.198 | 0.0766 |
| VASP | r2scan+rvv10 | 600 | Li20O8N4H8 | 7.886 | 26 | −247.14034 | −0.055 | 0.1132 |
| VASP | r2scan+rvv10 | 600 | Li20O8N4H8 | 8.008 | 26 | −247.18768 | −0.175 | 0.0455 |
| VASP | r2scan+rvv10 | 600 | Li20O8N4H8 | 7.891 | 26 | −247.06808 | −0.026 | 0.1644 |
| VASP | r2scan+rvv10 | 600 | Li20O8N4H8 | 8.053 | 26 | −247.15691 | −0.223 | 0.0555 |
| VASP | r2scan+rvv10 | 600 | Li20O8N4H8 | 7.859 | 26 | −247.15698 | −0.104 | 0.1495 |
| VASP | r2scan+rvv10 | 600 | Li20O8N4H8 | 7.944 | 26 | −247.18990 | −0.196 | 0.0857 |
| VASP | r2scan+rvv10 | 600 | Li20O8N4H8 | 7.859 | 26 | −247.18988 | −0.097 | 0.1669 |
| VASP | r2scan+rvv10 | 600 | Li20O8N4H8 | 7.918 | 26 | −247.20870 | −0.167 | 0.1135 |
| VASP | r2scan+rvv10 | 600 | Li20O8N4H8 | 7.865 | 26 | −247.15042 | −0.109 | 0.1796 |
| VASP | r2scan+rvv10 | 600 | Li20O8N4H8 | 7.962 | 26 | −247.18948 | −0.207 | 0.0966 |
| VASP | r2scan+rvv10 | 600 | Li20O8N4H8 | 7.865 | 26 | −247.18045 | −0.094 | 0.1185 |
| VASP | r2scan+rvv10 | 600 | Li20O8N4H8 | 7.935 | 26 | −247.20287 | −0.162 | 0.0724 |
| VASP | r2scan+rvv10 | 600 | Li20O8N4H8 | 7.848 | 26 | −247.23294 | −0.156 | 0.0877 |
| VASP | r2scan+rvv10 | 600 | Li20O8N4H8 | 7.875 | 26 | −247.13252 | −0.082 | 0.1565 |
| VASP | r2scan+rvv10 | 600 | Li20O8N4H8 | 7.990 | 26 | −247.18225 | −0.196 | 0.0715 |
| VASP | r2scan+rvv10 | 600 | Li20O8N4H8 | 7.821 | 26 | −247.24824 | −0.169 | 0.0771 |
| VASP | r2scan+rvv10 | 600 | Li20O8N4H8 | 7.848 | 26 | −247.18610 | −0.124 | 0.1283 |
| VASP | r2scan+rvv10 | 600 | Li20O8N4H8 | 7.915 | 26 | −247.20499 | −0.193 | 0.0857 |
| VASP | r2scan+rvv10 | 600 | Li20O8N4H8 | 7.870 | 26 | −247.15065 | −0.091 | 0.1423 |
| VASP | r2scan+rvv10 | 600 | Li20O8N4H8 | 7.974 | 26 | −247.19065 | −0.188 | 0.0689 |
| VASP | r2scan+rvv10 | 600 | Li20O8N4H8 | 7.838 | 26 | −247.25381 | −0.165 | 0.0561 |
| VASP | r2scan+rvv10 | 600 | Li20O8N4H8 | 7.935 | 26 | −247.21568 | −0.201 | 0.0641 |
| VASP | r2scan+rvv10 | 600 | Li20O8N4H8 | 8.064 | 26 | −247.14268 | −0.235 | 0.0521 |
